# Phonons of F1-1 in DFT: YbVPSe2NO13

Calculated with VASP (r²SCAN+rVV10) and phonopy.

## The displacements

| Run | Atom | Displacement (Å) | Energy above the undisplaced cell (meV) | Restoring force over displacement (eV/Å²) | Electronic steps |
| --- | --- | --- | --- | --- | --- |
| 1 | N 1 | −0.0096 0.0175 0.0000 | 9.71 | 48.309 | 5 |
| 2 | N 1 | 0.0071 0.0011 −0.0187 | 12.64 | 62.900 | 5 |
| 3 | N 1 | −0.0136 −0.0146 0.0001 | 14.55 | 73.755 | 5 |
| 4 | O 3 | −0.0096 0.0175 0.0000 | 1.39 | 6.740 | 5 |
| 5 | O 3 | 0.0071 0.0011 −0.0187 | 3.12 | 15.481 | 5 |
| 6 | O 3 | −0.0136 −0.0146 0.0001 | 3.37 | 16.885 | 5 |
| 7 | O 5 | −0.0096 0.0175 0.0000 | 1.39 | 6.861 | 5 |
| 8 | O 5 | 0.0071 0.0011 −0.0187 | 4.92 | 24.549 | 5 |
| 9 | O 5 | −0.0136 −0.0146 0.0001 | 1.81 | 8.594 | 5 |
| 10 | O 7 | −0.0096 0.0175 0.0000 | 4.85 | 23.988 | 5 |
| 11 | O 7 | 0.0071 0.0011 −0.0187 | 8.98 | 45.373 | 5 |
| 12 | O 7 | −0.0136 −0.0146 0.0001 | 2.98 | 15.224 | 5 |
| 13 | O 9 | −0.0096 0.0175 0.0000 | 0.81 | 4.288 | 5 |
| 14 | O 9 | 0.0071 0.0011 −0.0187 | 6.68 | 33.185 | 40 |
| 15 | O 9 | −0.0136 −0.0146 0.0001 | 6.47 | 32.554 | 5 |
| 16 | O 11 | −0.0096 0.0175 0.0000 | 1.99 | 9.899 | 5 |
| 17 | O 11 | 0.0071 0.0011 −0.0187 | 6.47 | 32.516 | 5 |
| 18 | O 11 | −0.0136 −0.0146 0.0001 | 8.43 | 41.592 | 5 |
| 19 | O 13 | −0.0096 0.0175 0.0000 | 9.25 | 45.649 | 5 |
| 20 | O 13 | 0.0071 0.0011 −0.0187 | 1.70 | 8.317 | 5 |
| 21 | O 13 | −0.0136 −0.0146 0.0001 | 2.70 | 13.364 | 5 |
| 22 | O 15 | −0.0096 0.0175 0.0000 | 3.66 | 18.343 | 5 |
| 23 | O 15 | 0.0071 0.0011 −0.0187 | 1.77 | 8.943 | 5 |
| 24 | O 15 | −0.0136 −0.0146 0.0001 | 4.45 | 22.414 | 5 |
| 25 | O 17 | −0.0096 0.0175 0.0000 | 4.53 | 22.768 | 5 |
| 26 | O 17 | 0.0071 0.0011 −0.0187 | 2.88 | 14.536 | 5 |
| 27 | O 17 | −0.0136 −0.0146 0.0001 | 3.42 | 16.956 | 5 |
| 28 | O 19 | −0.0096 0.0175 0.0000 | 3.35 | 16.633 | 5 |
| 29 | O 19 | 0.0071 0.0011 −0.0187 | 5.44 | 26.933 | 5 |
| 30 | O 19 | −0.0136 −0.0146 0.0001 | 1.44 | 7.331 | 5 |
| 31 | O 21 | −0.0096 0.0175 0.0000 | 1.43 | 7.384 | 5 |
| 32 | O 21 | 0.0071 0.0011 −0.0187 | 0.85 | 4.259 | 5 |
| 33 | O 21 | −0.0136 −0.0146 0.0001 | 5.33 | 26.157 | 5 |
| 34 | O 23 | −0.0096 0.0175 0.0000 | 7.63 | 39.159 | 5 |
| 35 | O 23 | 0.0071 0.0011 −0.0187 | 1.90 | 9.746 | 5 |
| 36 | O 23 | −0.0136 −0.0146 0.0001 | 1.36 | 6.852 | 5 |
| 37 | O 25 | −0.0096 0.0175 0.0000 | 2.28 | 11.349 | 5 |
| 38 | O 25 | 0.0071 0.0011 −0.0187 | 5.17 | 25.328 | 5 |
| 39 | O 25 | −0.0136 −0.0146 0.0001 | 6.28 | 31.856 | 5 |
| 40 | O 27 | −0.0096 0.0175 0.0000 | 3.07 | 15.367 | 5 |
| 41 | O 27 | 0.0071 0.0011 −0.0187 | 2.52 | 12.768 | 5 |
| 42 | O 27 | −0.0136 −0.0146 0.0001 | 10.33 | 50.050 | 5 |
| 43 | P 29 | −0.0096 0.0175 0.0000 | 12.62 | 64.059 | 40 |
| 44 | P 29 | 0.0071 0.0011 −0.0187 | 11.09 | 55.583 | 5 |
| 45 | P 29 | −0.0136 −0.0146 0.0001 | 14.16 | 71.354 | 5 |
| 46 | V 31 | −0.0096 0.0175 0.0000 | 5.61 | 28.328 | 5 |
| 47 | V 31 | 0.0071 0.0011 −0.0187 | 10.56 | 53.501 | 5 |
| 48 | V 31 | −0.0136 −0.0146 0.0001 | 9.35 | 46.532 | 5 |
| 49 | Se 33 | −0.0096 0.0175 0.0000 | 7.82 | 38.533 | 5 |
| 50 | Se 33 | 0.0071 0.0011 −0.0187 | 4.12 | 20.534 | 5 |
| 51 | Se 33 | −0.0136 −0.0146 0.0001 | 8.03 | 40.240 | 5 |
| 52 | Se 35 | −0.0096 0.0175 0.0000 | 4.96 | 24.824 | 5 |
| 53 | Se 35 | 0.0071 0.0011 −0.0187 | 7.67 | 38.218 | 5 |
| 54 | Se 35 | −0.0136 −0.0146 0.0001 | 6.46 | 32.596 | 5 |
| 55 | Yb 37 | −0.0096 0.0175 0.0000 | 2.91 | 13.845 | 5 |
| 56 | Yb 37 | 0.0071 0.0011 −0.0187 | 3.31 | 16.879 | 5 |
| 57 | Yb 37 | −0.0136 −0.0146 0.0001 | 2.34 | 11.867 | 5 |
| 58 | N 1 | 0.0096 −0.0175 −0.0000 | 9.36 | 46.977 | 5 |
| 59 | N 1 | −0.0071 −0.0011 0.0187 | 12.95 | 65.138 | 5 |
| 60 | N 1 | 0.0136 0.0146 −0.0001 | 14.24 | 70.352 | 5 |
| 61 | O 3 | 0.0096 −0.0175 −0.0000 | 1.34 | 6.916 | 5 |
| 62 | O 3 | −0.0071 −0.0011 0.0187 | 2.80 | 14.142 | 5 |
| 63 | O 3 | 0.0136 0.0146 −0.0001 | 3.55 | 17.693 | 5 |
| 64 | O 5 | 0.0096 −0.0175 −0.0000 | 1.36 | 6.862 | 5 |
| 65 | O 5 | −0.0071 −0.0011 0.0187 | 5.22 | 26.162 | 5 |
| 66 | O 5 | 0.0136 0.0146 −0.0001 | 1.61 | 8.452 | 5 |
| 67 | O 7 | 0.0096 −0.0175 −0.0000 | 5.00 | 25.303 | 5 |
| 68 | O 7 | −0.0071 −0.0011 0.0187 | 8.26 | 40.877 | 5 |
| 69 | O 7 | 0.0136 0.0146 −0.0001 | 3.18 | 15.526 | 5 |
| 70 | O 9 | 0.0096 −0.0175 −0.0000 | 0.90 | 4.269 | 5 |
| 71 | O 9 | −0.0071 −0.0011 0.0187 | 7.07 | 35.633 | 40 |
| 72 | O 9 | 0.0136 0.0146 −0.0001 | 6.17 | 30.632 | 5 |
| 73 | O 11 | 0.0096 −0.0175 −0.0000 | 2.02 | 10.113 | 5 |
| 74 | O 11 | −0.0071 −0.0011 0.0187 | 6.32 | 31.425 | 5 |
| 75 | O 11 | 0.0136 0.0146 −0.0001 | 9.05 | 45.833 | 5 |
| 76 | O 13 | 0.0096 −0.0175 −0.0000 | 9.83 | 49.832 | 5 |
| 77 | O 13 | −0.0071 −0.0011 0.0187 | 1.66 | 8.476 | 5 |
| 78 | O 13 | 0.0136 0.0146 −0.0001 | 2.63 | 13.260 | 5 |
| 79 | O 15 | 0.0096 −0.0175 −0.0000 | 3.63 | 18.070 | 5 |
| 80 | O 15 | −0.0071 −0.0011 0.0187 | 1.80 | 8.915 | 5 |
| 81 | O 15 | 0.0136 0.0146 −0.0001 | 4.36 | 21.599 | 5 |
| 82 | O 17 | 0.0096 −0.0175 −0.0000 | 4.67 | 23.260 | 5 |
| 83 | O 17 | −0.0071 −0.0011 0.0187 | 2.87 | 14.206 | 5 |
| 84 | O 17 | 0.0136 0.0146 −0.0001 | 3.58 | 18.044 | 5 |
| 85 | O 19 | 0.0096 −0.0175 −0.0000 | 3.53 | 17.752 | 5 |
| 86 | O 19 | −0.0071 −0.0011 0.0187 | 5.79 | 29.182 | 5 |
| 87 | O 19 | 0.0136 0.0146 −0.0001 | 1.45 | 7.146 | 5 |
| 88 | O 21 | 0.0096 −0.0175 −0.0000 | 1.52 | 7.353 | 5 |
| 89 | O 21 | −0.0071 −0.0011 0.0187 | 0.89 | 4.437 | 5 |
| 90 | O 21 | 0.0136 0.0146 −0.0001 | 5.48 | 27.898 | 5 |
| 91 | O 23 | 0.0096 −0.0175 −0.0000 | 7.23 | 35.245 | 5 |
| 92 | O 23 | −0.0071 −0.0011 0.0187 | 1.94 | 9.461 | 5 |
| 93 | O 23 | 0.0136 0.0146 −0.0001 | 1.34 | 6.649 | 5 |
| 94 | O 25 | 0.0096 −0.0175 −0.0000 | 2.27 | 11.380 | 5 |
| 95 | O 25 | −0.0071 −0.0011 0.0187 | 5.30 | 27.023 | 5 |
| 96 | O 25 | 0.0136 0.0146 −0.0001 | 5.89 | 29.033 | 5 |
| 97 | O 27 | 0.0096 −0.0175 −0.0000 | 3.08 | 15.386 | 5 |
| 98 | O 27 | −0.0071 −0.0011 0.0187 | 2.55 | 12.617 | 5 |
| 99 | O 27 | 0.0136 0.0146 −0.0001 | 11.00 | 56.744 | 5 |
| 100 | P 29 | 0.0096 −0.0175 −0.0000 | 11.97 | 58.958 | 40 |
| 101 | P 29 | −0.0071 −0.0011 0.0187 | 10.92 | 54.533 | 5 |
| 102 | P 29 | 0.0136 0.0146 −0.0001 | 13.69 | 67.958 | 5 |
| 103 | V 31 | 0.0096 −0.0175 −0.0000 | 5.64 | 27.965 | 5 |
| 104 | V 31 | −0.0071 −0.0011 0.0187 | 10.29 | 50.788 | 5 |
| 105 | V 31 | 0.0136 0.0146 −0.0001 | 9.50 | 47.742 | 5 |
| 106 | Se 33 | 0.0096 −0.0175 −0.0000 | 8.45 | 42.897 | 5 |
| 107 | Se 33 | −0.0071 −0.0011 0.0187 | 4.40 | 22.041 | 5 |
| 108 | Se 33 | 0.0136 0.0146 −0.0001 | 7.60 | 37.896 | 5 |
| 109 | Se 35 | 0.0096 −0.0175 −0.0000 | 4.84 | 24.142 | 5 |
| 110 | Se 35 | −0.0071 −0.0011 0.0187 | 7.46 | 37.426 | 5 |
| 111 | Se 35 | 0.0136 0.0146 −0.0001 | 6.29 | 31.155 | 5 |
| 112 | Yb 37 | 0.0096 −0.0175 −0.0000 | 2.62 | 13.695 | 5 |
| 113 | Yb 37 | −0.0071 −0.0011 0.0187 | 3.32 | 16.327 | 5 |
| 114 | Yb 37 | 0.0136 0.0146 −0.0001 | 2.48 | 12.142 | 5 |

## The run that the report quotes

```
       N       E                     dE             d eps       ncg     rms          rms(c)
DAV:   1    -0.407856897492E+03   -0.40786E+03   -0.50389E-05  7088   0.351E-02    0.549E-02
DAV:   2    -0.407856897707E+03   -0.21536E-06   -0.52540E-06  5328   0.301E-02    0.508E-02
DAV:   3    -0.407856897732E+03   -0.24334E-07   -0.34974E-06  4576   0.244E-02    0.279E-02
DAV:   4    -0.407856898113E+03   -0.38097E-06   -0.38930E-06  4424   0.215E-02    0.196E-02
DAV:   5    -0.407856897891E+03    0.22168E-06   -0.29011E-06  4344   0.214E-02
   1 F= -.40785690E+03 E0= -.40785690E+03  d E =-.897585E-33  mag=     2.0000
```

```
  FREE ENERGIE OF THE ION-ELECTRON SYSTEM (eV)
  ---------------------------------------------------
  free  energy   TOTEN  =      -407.85689789 eV

  energy  without entropy=     -407.85689789  energy(sigma->0) =     -407.85689789
 POSITION                                       TOTAL-FORCE (eV/Angst)
 -----------------------------------------------------------------------------------
     -2.86987      1.76685     -1.09038         0.542950     -0.394619     -1.213185
     -7.95097      1.76483     -1.09540        -0.007373     -0.008073     -0.000123
     -7.85788     -0.01873     -4.60972        -0.000994     -0.003802     -0.000831
     -2.76968     -0.01560     -4.62336        -0.009247     -0.010246     -0.011736
     -3.07916      3.47539     -6.14762         0.004775      0.000036     -0.016961
     -4.40246     -3.39057     -6.13707        -0.007467     -0.000813     -0.010571
     -3.24623      2.43221     -0.14419        -0.306328      0.279309      0.650474
     -4.56953     -4.43375     -0.13364        -0.001050     -0.001578      0.001733
     -5.79842      1.63483     -4.43169        -0.002261      0.002555     -0.002108
     -0.71022      1.63796     -4.44534         0.007389      0.007373     -0.012405
     -6.44782     -2.64574     -1.89115         0.000021      0.007306      0.000719
     -5.12451      4.22022     -1.90170         0.000145     -0.012725      0.009662
     -6.07505     -0.26839     -2.52490        -0.001483      0.002989     -0.001446
     -0.98685     -0.26526     -2.53854         0.008449     -0.021173     -0.001419
     -2.76051      5.07635     -2.09677        -0.000928     -0.003111      0.005564
     -4.08382     -1.78961     -2.08622         0.000543     -0.003247     -0.004183
     -3.06173      2.48689     -3.73842        -0.006484      0.013027     -0.016261
     -4.38503     -4.37907     -3.72787        -0.001490      0.003713     -0.003464
     -4.10054      4.80649     -4.15459        -0.000295     -0.001907     -0.003473
     -5.42385     -2.05947     -4.14404         0.000887     -0.001701     -0.005723
      0.83434     -0.36255     -6.81849        -0.000028      0.005528      0.003484
     -4.25386     -0.36568     -6.80485        -0.003732      0.000696     -0.003350
     -1.86431     -1.35784     -6.66893        -0.001132      0.002029     -0.003682
     -0.54100      5.50812     -6.67948         0.000966     -0.010765     -0.006841
     -1.70399      2.09410     -1.61745        -0.202872     -0.012067      0.254197
     -6.79219      2.09097     -1.60380         0.003247      0.001210      0.001975
     -3.48838      0.86480     -1.64636        -0.045995      0.089850      0.269892
     -8.57658      0.86167     -1.63272         0.008222      0.004860      0.001708
     -4.18529      5.16755     -2.58773        -0.001088      0.024280     -0.008193
     -5.50859     -1.69841     -2.57718        -0.001570     -0.000541      0.008756
     -1.85210      1.05276     -3.53653        -0.020315      0.045533      0.105009
     -6.94030      1.04963     -3.52288         0.001727     -0.000073      0.001525
     -1.35765      6.93765     -6.46170         0.000384      0.008643      0.000498
     -2.68096      0.07169     -6.45115         0.000058     -0.002932      0.011475
     -2.60851      3.89035     -4.62443        -0.002473     -0.012608      0.028236
     -3.93182     -2.97560     -4.61388         0.000635      0.001725      0.014601
     -8.02400     -2.58108     -0.38533         0.052308      0.004605     -0.038816
     -2.93580     -2.57795     -0.39898        -0.008104     -0.003286     -0.004737
 -----------------------------------------------------------------------------------
    total drift:                                0.001017     -0.002228     -0.005949
```

## Frequencies at the wave vectors that the supercell holds, in THz

(0.500, 0.500, 0.500): 1.09 1.51 1.88 2.20 2.32 2.61 2.84 3.12 3.19 3.42 3.85 3.87 4.28 4.36 4.89 5.02 5.46 5.62 5.76 6.10 6.66 6.75 7.15 8.11 8.19 8.87 9.19 9.55 10.08 10.39 10.97 11.67 12.06 13.00 13.22 13.79 15.10 16.08 16.85 18.70 19.46 20.14 21.68 22.19 22.93 23.93 24.57 25.56 27.04 27.48 30.57 31.14 31.90 32.77 35.67 40.25 46.78

Further known sources of error: the phonons' missing dipole–dipole term.
